# A shear to the peak of the stress for S1: Fe3Si4Se12F

Its self-consistent runs, the preliminary ones and those for corrections included. Energies and band edges depend on the program, functional, cutoff and k-points
| Program | Functional | Cutoff (eV) | Cell | Å³/atom | k-points | Energy (eV) | Pressure (GPa) | Largest force (eV/Å) |
| --- | --- | --- | --- | --- | --- | --- | --- | --- |
| Our DFT code | r2scan+rvv10 (spin) | 500 | Fe6Si8Se24F2 | 23.685 | 7 | −165098.32406 | 0.636 | 0.9869 |
| Our DFT code | r2scan+rvv10 (spin) | 500 | Fe6Si8Se24F2 | 23.995 | 26 | −165098.79016 | −0.001 | 0.0009 |
| Our DFT code | r2scan+rvv10 (spin) | 500 | Fe6Si8Se24F2 | 24.000 | 52 | −165098.78477 | −0.003 | 0.0093 |
| Our DFT code | r2scan+rvv10 (spin) | 500 | Fe6Si8Se24F2 | 24.000 | 38 | −165098.78397 | −0.005 | 0.0009 |
| Our DFT code | r2scan+rvv10 (spin) | 500 | Fe6Si8Se24F2 | 24.240 | 38 | −165098.77482 | −0.185 | 0.0008 |
| Our DFT code | r2scan+rvv10 (spin) | 500 | Fe6Si8Se24F2 | 24.240 | 38 | −165098.75410 | −0.406 | 0.0022 |
| Our DFT code | r2scan+rvv10 (spin) | 500 | Fe6Si8Se24F2 | 24.240 | 38 | −165098.77410 | −0.132 | 0.0012 |
| Our DFT code | r2scan+rvv10 (spin) | 500 | Fe6Si8Se24F2 | 24.000 | 38 | −165098.78133 | −0.005 | 0.0015 |
| Our DFT code | r2scan+rvv10 (spin) | 500 | Fe6Si8Se24F2 | 24.000 | 38 | −165098.78226 | −0.004 | 0.0010 |
| Our DFT code | r2scan+rvv10 (spin) | 500 | Fe6Si8Se24F2 | 23.976 | 38 | −165098.78442 | 0.002 | 0.0010 |
| Our DFT code | r2scan+rvv10 (spin) | 500 | Fe6Si8Se24F2 | 23.981 | 38 | −165098.78442 | −0.001 | 0.0004 |
| Our DFT code | r2scan+rvv10 (spin) | 500 | Fe6Si8Se24F2 | 23.924 | 38 | −165098.74750 | 0.052 | 0.0017 |
| Our DFT code | r2scan+rvv10 (spin) | 500 | Fe6Si8Se24F2 | 23.973 | 38 | −165098.74799 | −0.005 | 0.0017 |
| Our DFT code | r2scan+rvv10 (spin) | 500 | Fe6Si8Se24F2 | 23.969 | 38 | −165098.74798 | −0.000 | 0.0016 |
| Our DFT code | r2scan+rvv10 (spin) | 500 | Fe6Si8Se24F2 | 23.950 | 38 | −165098.64552 | 0.054 | 0.0012 |
| Our DFT code | r2scan+rvv10 (spin) | 500 | Fe6Si8Se24F2 | 24.023 | 38 | −165098.64665 | −0.011 | 0.0021 |
| Our DFT code | r2scan+rvv10 (spin) | 500 | Fe6Si8Se24F2 | 24.018 | 38 | −165098.64664 | 0.002 | 0.0005 |
| Our DFT code | r2scan+rvv10 (spin) | 500 | Fe6Si8Se24F2 | 24.018 | 38 | −165098.64663 | 0.001 | 0.0016 |
| Our DFT code | r2scan+rvv10 (spin) | 500 | Fe6Si8Se24F2 | 24.063 | 38 | −165098.50838 | 0.025 | 0.0013 |
| Our DFT code | r2scan+rvv10 (spin) | 500 | Fe6Si8Se24F2 | 24.100 | 38 | −165098.50932 | 0.002 | 0.0019 |
| Our DFT code | r2scan+rvv10 (spin) | 500 | Fe6Si8Se24F2 | 24.100 | 38 | −165098.50929 | −0.000 | 0.0012 |
| Our DFT code | r2scan+rvv10 (spin) | 500 | Fe6Si8Se24F2 | 24.179 | 38 | −165098.35711 | −0.038 | 0.0019 |
| Our DFT code | r2scan+rvv10 (spin) | 500 | Fe6Si8Se24F2 | 24.178 | 38 | −165098.35777 | 0.002 | 0.0011 |
| Our DFT code | r2scan+rvv10 (spin) | 500 | Fe6Si8Se24F2 | 24.181 | 38 | −165098.35789 | 0.001 | 0.0020 |
| Our DFT code | r2scan+rvv10 (spin) | 500 | Fe6Si8Se24F2 | 24.257 | 38 | −165098.26342 | −0.036 | 0.0008 |
| Our DFT code | r2scan+rvv10 (spin) | 500 | Fe6Si8Se24F2 | 24.268 | 38 | −165098.26346 | 0.028 | 0.0017 |
| Our DFT code | r2scan+rvv10 (spin) | 500 | Fe6Si8Se24F2 | 24.300 | 38 | −165098.26488 | 0.006 | 0.0014 |
| Our DFT code | r2scan+rvv10 (spin) | 500 | Fe6Si8Se24F2 | 24.303 | 38 | −165098.26477 | −0.000 | 0.0013 |
